# A shear to the peak of the stress for S9: AlAsXeO5

Its self-consistent runs, the preliminary ones and those for corrections included. Energies and band edges depend on the cutoff and k-points, and different programs and functionals share no zero. A gap that is reported also takes in k-points off these meshes
| Program | Functional | Cutoff (eV) | Cell | Å³/atom | k-points | Energy (eV) | Band edges on its mesh (eV) | Pressure (GPa) | Largest force (eV/Å) |
| --- | --- | --- | --- | --- | --- | --- | --- | --- | --- |
| Our DFT code | r2scan+rvv10 (spin) | 500 | Al8As8Xe8O40 | 20.816 | 5 | −109248.86515 | 0.2994 2.6540 | −0.058 | 0.1044 |
| Our DFT code | r2scan+rvv10 (spin) | 500 | Al8As8Xe8O40 | 20.779 | 5 | −109248.86652 | 0.3138 2.6797 | 0.001 | 0.0008 |
| Our DFT code | r2scan+rvv10 (spin) | 500 | Al8As8Xe8O40 | 20.779 | 12 | −109248.86698 | 0.3160 2.6797 | 0.001 | 0.0008 |
| Our DFT code | r2scan+rvv10 (spin) | 500 | Al8As8Xe8O40 | 20.779 | 8 | −109248.86400 | 0.3311 2.6798 | 0.003 | 0.0015 |
| Our DFT code | r2scan+rvv10 (spin) | 500 | Al8As8Xe8O40 | 20.987 | 8 | −109248.81826 | 0.2186 2.6600 | −0.575 | 0.0004 |
| Our DFT code | r2scan+rvv10 (spin) | 500 | Al8As8Xe8O40 | 20.987 | 8 | −109248.81819 | 0.2192 2.6561 | −0.575 | 0.0004 |
| Our DFT code | r2scan+rvv10 (spin) | 500 | Al8As8Xe8O40 | 20.987 | 8 | −109248.86182 | 0.2172 2.5956 | −0.043 | 0.0008 |
| Our DFT code | r2scan+rvv10 (spin) | 500 | Al8As8Xe8O40 | 20.779 | 8 | −109248.85287 | 0.3322 2.6829 | 0.001 | 0.0019 |
| Our DFT code | r2scan+rvv10 (spin) | 500 | Al8As8Xe8O40 | 20.779 | 8 | −109248.86206 | 0.3360 2.6797 | 0.003 | 0.0018 |
| Our DFT code | r2scan+rvv10 (spin) | 500 | Al8As8Xe8O40 | 20.797 | 8 | −109248.86400 | 0.3225 2.6723 | −0.002 | 0.0019 |
| Our DFT code | r2scan+rvv10 (spin) | 500 | Al8As8Xe8O40 | 20.851 | 8 | −109248.82305 | 0.3456 2.6506 | 0.027 | 0.0009 |
| Our DFT code | r2scan+rvv10 (spin) | 500 | Al8As8Xe8O40 | 20.972 | 8 | −109248.82454 | 0.2757 2.6004 | 0.011 | 0.0013 |
| Our DFT code | r2scan+rvv10 (spin) | 500 | Al8As8Xe8O40 | 21.017 | 8 | −109248.82468 | 0.2512 2.5825 | −0.000 | 0.0007 |
| Our DFT code | r2scan+rvv10 (spin) | 500 | Al8As8Xe8O40 | 21.310 | 8 | −109248.80167 | 0.1616 2.4642 | −0.005 | 0.0042 |
| Our DFT code | r2scan+rvv10 (spin) | 500 | Al8As8Xe8O40 | 21.310 | 8 | −109248.80168 | 0.1617 2.4644 | −0.006 | 0.0003 |
| Our DFT code | r2scan+rvv10 (spin) | 500 | Al8As8Xe8O40 | 21.241 | 8 | −109248.83748 | 0.1296 2.4931 | −0.048 | 0.0008 |
| Our DFT code | r2scan+rvv10 (spin) | 500 | Al8As8Xe8O40 | 20.915 | 8 | −109248.86066 | 0.2447 2.6235 | −0.014 | 0.0018 |
| Our DFT code | r2scan+rvv10 (spin) | 500 | Al8As8Xe8O40 | 20.804 | 8 | −109248.86096 | 0.3069 2.6697 | 0.004 | 0.0004 |
| Our DFT code | r2scan+rvv10 (spin) | 500 | Al8As8Xe8O40 | 20.832 | 8 | −109248.86120 | 0.2903 2.6580 | −0.002 | 0.0010 |
| Our DFT code | r2scan+rvv10 (spin) | 500 | Al8As8Xe8O40 | 20.907 | 8 | −109248.84912 | 0.2869 2.6271 | −0.006 | 0.0013 |
| Our DFT code | r2scan+rvv10 (spin) | 500 | Al8As8Xe8O40 | 20.880 | 8 | −109248.84923 | 0.3020 2.6384 | −0.001 | 0.0012 |
| Our DFT code | r2scan+rvv10 (spin) | 500 | Al8As8Xe8O40 | 21.164 | 8 | −109248.79836 | 0.2326 2.5236 | 0.035 | 0.0034 |
| Our DFT code | r2scan+rvv10 (spin) | 500 | Al8As8Xe8O40 | 21.164 | 8 | −109248.79839 | 0.2333 2.5234 | 0.033 | 0.0007 |
| Our DFT code | r2scan+rvv10 (spin) | 500 | Al8As8Xe8O40 | 21.287 | 8 | −109248.79969 | 0.1698 2.4762 | 0.003 | 0.0020 |
| Our DFT code | r2scan+rvv10 (spin) | 500 | Al8As8Xe8O40 | 21.337 | 8 | −109248.81783 | 0.1409 2.4566 | −0.030 | 0.0006 |
| Our DFT code | r2scan+rvv10 (spin) | 500 | Al8As8Xe8O40 | 21.573 | 8 | −109248.82668 | −0.0403 2.3677 | −0.102 | 0.0007 |
| Our DFT code | r2scan+rvv10 (spin) | 500 | Al8As8Xe8O40 | 21.221 | 8 | −109248.84238 | 0.1338 2.5034 | −0.053 | 0.0015 |
| Our DFT code | r2scan+rvv10 (spin) | 500 | Al8As8Xe8O40 | 20.888 | 8 | −109248.84676 | 0.3052 2.6352 | 0.011 | 0.0012 |
| Our DFT code | r2scan+rvv10 (spin) | 500 | Al8As8Xe8O40 | 20.941 | 8 | −109248.84695 | 0.2764 2.6135 | −0.001 | 0.0011 |
| Our DFT code | r2scan+rvv10 (spin) | 500 | Al8As8Xe8O40 | 20.949 | 8 | −109248.83778 | 0.2780 2.6103 | −0.004 | 0.0001 |
| Our DFT code | r2scan+rvv10 (spin) | 500 | Al8As8Xe8O40 | 20.930 | 8 | −109248.83776 | 0.2881 2.6182 | −0.001 | 0.0009 |
| Our DFT code | r2scan+rvv10 (spin) | 500 | Al8As8Xe8O40 | 21.109 | 8 | −109248.80643 | 0.2138 2.5455 | 0.010 | 0.0015 |
| Our DFT code | r2scan+rvv10 (spin) | 500 | Al8As8Xe8O40 | 21.147 | 8 | −109248.81186 | 0.2281 2.5308 | 0.011 | 0.0016 |
| Our DFT code | r2scan+rvv10 (spin) | 500 | Al8As8Xe8O40 | 21.292 | 8 | −109248.81231 | 0.1546 2.4751 | −0.024 | 0.0015 |
| Our DFT code | r2scan+rvv10 (spin) | 500 | Al8As8Xe8O40 | 21.254 | 8 | −109248.82596 | 0.1767 2.4891 | −0.020 | 0.0011 |
| Our DFT code | r2scan+rvv10 (spin) | 500 | Al8As8Xe8O40 | 21.209 | 8 | −109248.83925 | 0.1531 2.5065 | −0.030 | 0.0016 |
| Our DFT code | r2scan+rvv10 (spin) | 500 | Al8As8Xe8O40 | 20.922 | 8 | −109248.84110 | 0.3093 2.6211 | 0.019 | 0.0010 |
| Our DFT code | r2scan+rvv10 (spin) | 500 | Al8As8Xe8O40 | 21.007 | 8 | −109248.84150 | 0.2614 2.5877 | −0.002 | 0.0017 |
